# Tests for magnetic moments: K2Na5Li19Cu4Ag2Cl32

The nominal charges in K2Na5Li19Cu4Ag2Cl32 are K +1, Na +1, Li +1, Cu +1, Ag +1 and Cl -1.

Our DFT code, spin-polarised r²SCAN, polymorph F1 (state F1-3), seeded moments: parallel (some lines and columns)
Crystal: 64 atoms, lattice volume = 1390.390 Å³
Starting moments: Σ|m| = 64 μB on 64 of 64 sites
SCF iter   1: F=-90898.906966 eV  dr2=7.87e1  M=0.000 μB ∫|m|=4.314 μB
SCF iter   2: F=-90936.882515 eV  dr2=1.88e1  M=0.000 μB ∫|m|=3.080 μB
SCF iter  10: F=-90944.870758 eV  dr2=8.78e-4  M=0.000 μB ∫|m|=0.112 μB
SCF iter  18: F=-90944.871520 eV  dr2=2.02e-9  M=0.000 μB ∫|m|=0.000 μB
SCF converged after 18 iterations
Magnetization: 0.0000 μB (229.0000 up, 229.0000 down)
Absolute magnetization: 0.0001 μB (∫|ρ↑−ρ↓|, with the PAW one-centre terms)
E sigma→0 (E₀):  -90944.871520 eV

Our DFT code, spin-polarised r²SCAN, polymorph F1 (state F1-3), seeded moments: opposed 1 (some lines and columns)
Crystal: 64 atoms, lattice volume = 1390.390 Å³
Starting moments: Σ|m| = 64 μB on 64 of 64 sites
SCF iter   1: F=-90898.240495 eV  dr2=7.88e1  M=0.000 μB ∫|m|=5.537 μB
SCF iter   2: F=-90936.480427 eV  dr2=1.88e1  M=0.000 μB ∫|m|=4.485 μB
SCF iter  10: F=-90944.869698 eV  dr2=5.03e-4  M=0.000 μB ∫|m|=0.232 μB
SCF iter  19: F=-90944.871520 eV  dr2=5.73e-10  M=0.000 μB ∫|m|=0.000 μB
SCF converged after 19 iterations
Magnetization: 0.0000 μB (229.0000 up, 229.0000 down)
Absolute magnetization: 0.0000 μB (∫|ρ↑−ρ↓|, with the PAW one-centre terms)
E sigma→0 (E₀):  -90944.871520 eV

Our DFT code, spin-polarised r²SCAN, polymorph F1 (state F1-3), seeded moments: opposed 2 (some lines and columns)
Crystal: 64 atoms, lattice volume = 1390.390 Å³
Starting moments: Σ|m| = 64 μB on 64 of 64 sites
SCF iter   1: F=-90898.347380 eV  dr2=7.87e1  M=0.000 μB ∫|m|=5.343 μB
SCF iter   2: F=-90936.528974 eV  dr2=1.88e1  M=0.000 μB ∫|m|=4.285 μB
SCF iter  10: F=-90944.869769 eV  dr2=5.01e-4  M=0.000 μB ∫|m|=0.227 μB
SCF iter  19: F=-90944.871520 eV  dr2=5.93e-10  M=0.000 μB ∫|m|=0.000 μB
SCF converged after 19 iterations
Magnetization: 0.0000 μB (229.0000 up, 229.0000 down)
Absolute magnetization: 0.0001 μB (∫|ρ↑−ρ↓|, with the PAW one-centre terms)
E sigma→0 (E₀):  -90944.871520 eV

Our DFT code, spin-polarised r²SCAN, polymorph S1131, seeded moments: parallel (some lines and columns)
Crystal: 64 atoms, lattice volume = 1391.698 Å³
Starting moments: Σ|m| = 64 μB on 64 of 64 sites
SCF iter   1: F=-90899.737311 eV  dr2=7.72e1  M=0.000 μB ∫|m|=4.303 μB
SCF iter   2: F=-90936.785465 eV  dr2=1.84e1  M=0.000 μB ∫|m|=3.068 μB
SCF iter  10: F=-90944.447731 eV  dr2=8.74e-4  M=0.000 μB ∫|m|=0.120 μB
SCF iter  18: F=-90944.448270 eV  dr2=3.30e-9  M=0.000 μB ∫|m|=0.000 μB
SCF converged after 18 iterations
Magnetization: 0.0000 μB (229.0000 up, 229.0000 down)
Absolute magnetization: 0.0001 μB (∫|ρ↑−ρ↓|, with the PAW one-centre terms)
E sigma→0 (E₀):  -90944.448270 eV

Our DFT code, spin-polarised r²SCAN, polymorph S1131, seeded moments: opposed 1 (some lines and columns)
Crystal: 64 atoms, lattice volume = 1391.698 Å³
Starting moments: Σ|m| = 64 μB on 64 of 64 sites
SCF iter   1: F=-90899.050915 eV  dr2=7.73e1  M=0.000 μB ∫|m|=5.630 μB
SCF iter   2: F=-90936.355531 eV  dr2=1.84e1  M=0.000 μB ∫|m|=4.559 μB
SCF iter  10: F=-90944.446759 eV  dr2=4.64e-4  M=0.000 μB ∫|m|=0.229 μB
SCF iter  19: F=-90944.448270 eV  dr2=5.01e-10  M=0.000 μB ∫|m|=0.000 μB
SCF converged after 19 iterations
Magnetization: 0.0000 μB (229.0000 up, 229.0000 down)
Absolute magnetization: 0.0000 μB (∫|ρ↑−ρ↓|, with the PAW one-centre terms)
E sigma→0 (E₀):  -90944.448270 eV

Our DFT code, spin-polarised r²SCAN, polymorph S1131, seeded moments: opposed 2 (some lines and columns)
Crystal: 64 atoms, lattice volume = 1391.698 Å³
Starting moments: Σ|m| = 64 μB on 64 of 64 sites
SCF iter   1: F=-90899.158442 eV  dr2=7.73e1  M=0.000 μB ∫|m|=5.352 μB
SCF iter   2: F=-90936.447545 eV  dr2=1.83e1  M=0.000 μB ∫|m|=4.285 μB
SCF iter  10: F=-90944.446860 eV  dr2=4.53e-4  M=0.000 μB ∫|m|=0.220 μB
SCF iter  19: F=-90944.448270 eV  dr2=4.31e-10  M=0.000 μB ∫|m|=0.000 μB
SCF converged after 19 iterations
Magnetization: 0.0000 μB (229.0000 up, 229.0000 down)
Absolute magnetization: 0.0001 μB (∫|ρ↑−ρ↓|, with the PAW one-centre terms)
E sigma→0 (E₀):  -90944.448270 eV

Our DFT code, spin-polarised r²SCAN, polymorph S1309, seeded moments: parallel (some lines and columns)
Crystal: 64 atoms, lattice volume = 1388.403 Å³
Starting moments: Σ|m| = 64 μB on 64 of 64 sites
SCF iter   1: F=-90898.366394 eV  dr2=7.89e1  M=0.000 μB ∫|m|=4.311 μB
SCF iter   2: F=-90936.394280 eV  dr2=1.89e1  M=0.000 μB ∫|m|=3.076 μB
SCF iter  10: F=-90944.446204 eV  dr2=8.88e-4  M=0.000 μB ∫|m|=0.113 μB
SCF iter  19: F=-90944.447038 eV  dr2=3.67e-10  M=0.000 μB ∫|m|=0.000 μB
SCF converged after 19 iterations
Magnetization: 0.0000 μB (229.0000 up, 229.0000 down)
Absolute magnetization: 0.0000 μB (∫|ρ↑−ρ↓|, with the PAW one-centre terms)
E sigma→0 (E₀):  -90944.447038 eV

Our DFT code, spin-polarised r²SCAN, polymorph S1309, seeded moments: opposed 1 (some lines and columns)
Crystal: 64 atoms, lattice volume = 1388.403 Å³
Starting moments: Σ|m| = 64 μB on 64 of 64 sites
SCF iter   1: F=-90897.686742 eV  dr2=7.90e1  M=0.000 μB ∫|m|=5.606 μB
SCF iter   2: F=-90935.956082 eV  dr2=1.89e1  M=0.000 μB ∫|m|=4.532 μB
SCF iter  10: F=-90944.445277 eV  dr2=4.77e-4  M=0.000 μB ∫|m|=0.226 μB
SCF iter  19: F=-90944.447038 eV  dr2=6.22e-10  M=0.000 μB ∫|m|=0.000 μB
SCF converged after 19 iterations
Magnetization: 0.0000 μB (229.0000 up, 229.0000 down)
Absolute magnetization: 0.0000 μB (∫|ρ↑−ρ↓|, with the PAW one-centre terms)
E sigma→0 (E₀):  -90944.447038 eV

Our DFT code, spin-polarised r²SCAN, polymorph S1309, seeded moments: opposed 2 (some lines and columns)
Crystal: 64 atoms, lattice volume = 1388.403 Å³
Starting moments: Σ|m| = 64 μB on 64 of 64 sites
SCF iter   1: F=-90897.804776 eV  dr2=7.90e1  M=0.000 μB ∫|m|=5.289 μB
SCF iter   2: F=-90936.046054 eV  dr2=1.89e1  M=0.000 μB ∫|m|=4.242 μB
SCF iter  10: F=-90944.445341 eV  dr2=4.73e-4  M=0.000 μB ∫|m|=0.221 μB
SCF iter  19: F=-90944.447038 eV  dr2=5.68e-10  M=0.000 μB ∫|m|=0.000 μB
SCF converged after 19 iterations
Magnetization: 0.0000 μB (229.0000 up, 229.0000 down)
Absolute magnetization: 0.0001 μB (∫|ρ↑−ρ↓|, with the PAW one-centre terms)
E sigma→0 (E₀):  -90944.447038 eV

Our DFT code, spin-polarised r²SCAN, polymorph S334 (state S326), seeded moments: parallel (some lines and columns)
Crystal: 64 atoms, lattice volume = 1393.435 Å³
Starting moments: Σ|m| = 64 μB on 64 of 64 sites
SCF iter   1: F=-90897.632103 eV  dr2=8.09e1  M=0.000 μB ∫|m|=4.336 μB
SCF iter   2: F=-90935.901339 eV  dr2=2.02e1  M=0.000 μB ∫|m|=3.083 μB
SCF iter  10: F=-90944.621272 eV  dr2=1.04e-3  M=0.000 μB ∫|m|=0.117 μB
SCF iter  18: F=-90944.621767 eV  dr2=3.45e-9  M=0.000 μB ∫|m|=0.000 μB
SCF converged after 18 iterations
Magnetization: 0.0000 μB (229.0000 up, 229.0000 down)
Absolute magnetization: 0.0001 μB (∫|ρ↑−ρ↓|, with the PAW one-centre terms)
E sigma→0 (E₀):  -90944.621767 eV

Our DFT code, spin-polarised r²SCAN, polymorph S334 (state S326), seeded moments: opposed 1 (some lines and columns)
Crystal: 64 atoms, lattice volume = 1393.435 Å³
Starting moments: Σ|m| = 64 μB on 64 of 64 sites
SCF iter   1: F=-90896.906397 eV  dr2=8.10e1  M=0.000 μB ∫|m|=5.693 μB
SCF iter   2: F=-90935.442263 eV  dr2=2.03e1  M=0.000 μB ∫|m|=4.591 μB
SCF iter  10: F=-90944.620223 eV  dr2=5.50e-4  M=0.000 μB ∫|m|=0.231 μB
SCF iter  18: F=-90944.621767 eV  dr2=4.06e-9  M=0.000 μB ∫|m|=0.000 μB
SCF converged after 18 iterations
Magnetization: 0.0000 μB (229.0000 up, 229.0000 down)
Absolute magnetization: 0.0000 μB (∫|ρ↑−ρ↓|, with the PAW one-centre terms)
E sigma→0 (E₀):  -90944.621767 eV

Our DFT code, spin-polarised r²SCAN, polymorph S334 (state S326), seeded moments: opposed 2 (some lines and columns)
Crystal: 64 atoms, lattice volume = 1393.435 Å³
Starting moments: Σ|m| = 64 μB on 64 of 64 sites
SCF iter   1: F=-90897.070913 eV  dr2=8.09e1  M=0.000 μB ∫|m|=5.373 μB
SCF iter   2: F=-90935.541921 eV  dr2=2.02e1  M=0.000 μB ∫|m|=4.286 μB
SCF iter  10: F=-90944.620337 eV  dr2=5.45e-4  M=0.000 μB ∫|m|=0.221 μB
SCF iter  18: F=-90944.621767 eV  dr2=4.33e-9  M=0.000 μB ∫|m|=0.000 μB
SCF converged after 18 iterations
Magnetization: 0.0000 μB (229.0000 up, 229.0000 down)
Absolute magnetization: 0.0000 μB (∫|ρ↑−ρ↓|, with the PAW one-centre terms)
E sigma→0 (E₀):  -90944.621767 eV

Our DFT code, spin-polarised r²SCAN, polymorph S587, seeded moments: parallel (some lines and columns)
Crystal: 64 atoms, lattice volume = 1390.242 Å³
Starting moments: Σ|m| = 64 μB on 64 of 64 sites
SCF iter   1: F=-90898.531271 eV  dr2=7.95e1  M=0.000 μB ∫|m|=4.332 μB
SCF iter   2: F=-90936.181151 eV  dr2=1.97e1  M=0.000 μB ∫|m|=3.089 μB
SCF iter  10: F=-90944.576180 eV  dr2=1.82e-3  M=0.000 μB ∫|m|=0.153 μB
SCF iter  19: F=-90944.577197 eV  dr2=1.78e-9  M=0.000 μB ∫|m|=0.000 μB
SCF converged after 19 iterations
Magnetization: 0.0000 μB (229.0000 up, 229.0000 down)
Absolute magnetization: 0.0001 μB (∫|ρ↑−ρ↓|, with the PAW one-centre terms)
E sigma→0 (E₀):  -90944.577197 eV

Our DFT code, spin-polarised r²SCAN, polymorph S587, seeded moments: opposed 1 (some lines and columns)
Crystal: 64 atoms, lattice volume = 1390.242 Å³
Starting moments: Σ|m| = 64 μB on 64 of 64 sites
SCF iter   1: F=-90897.809808 eV  dr2=7.96e1  M=0.000 μB ∫|m|=5.674 μB
SCF iter   2: F=-90935.783389 eV  dr2=1.97e1  M=0.000 μB ∫|m|=4.586 μB
SCF iter  11: F=-90944.576376 eV  dr2=2.83e-4  M=0.000 μB ∫|m|=0.171 μB
SCF iter  20: F=-90944.577197 eV  dr2=1.80e-10  M=0.000 μB ∫|m|=0.000 μB
SCF converged after 20 iterations
Magnetization: 0.0000 μB (229.0000 up, 229.0000 down)
Absolute magnetization: 0.0001 μB (∫|ρ↑−ρ↓|, with the PAW one-centre terms)
E sigma→0 (E₀):  -90944.577197 eV

Our DFT code, spin-polarised r²SCAN, polymorph S587, seeded moments: opposed 2 (some lines and columns)
Crystal: 64 atoms, lattice volume = 1390.242 Å³
Starting moments: Σ|m| = 64 μB on 64 of 64 sites
SCF iter   1: F=-90897.901412 eV  dr2=7.96e1  M=0.000 μB ∫|m|=5.339 μB
SCF iter   2: F=-90935.842986 eV  dr2=1.97e1  M=0.000 μB ∫|m|=4.264 μB
SCF iter  11: F=-90944.576512 eV  dr2=2.87e-4  M=0.000 μB ∫|m|=0.153 μB
SCF iter  20: F=-90944.577197 eV  dr2=1.68e-10  M=0.000 μB ∫|m|=0.000 μB
SCF converged after 20 iterations
Magnetization: 0.0000 μB (229.0000 up, 229.0000 down)
Absolute magnetization: 0.0001 μB (∫|ρ↑−ρ↓|, with the PAW one-centre terms)
E sigma→0 (E₀):  -90944.577197 eV
